# Self-consistent phonons for BaAu2F8: Ba2AuF7

Its self-consistent runs, the preliminary ones and those for corrections included. Energies and band edges depend on the cutoff and k-points, and different programs and functionals share no zero. A gap that is reported also takes in k-points off these meshes
| Program | Functional | Cutoff (eV) | Cell | Å³/atom | k-points | Energy (eV) | Band edges on its mesh (eV) | Pressure (GPa) | Largest force (eV/Å) |
| --- | --- | --- | --- | --- | --- | --- | --- | --- | --- |
| Our DFT code | r2scan+rvv10 | 500 | Ba2Au4F16 | 15.623 | 9 | −77516.39230 | 3.7707 6.8607 | −0.255 | 0.0613 |
| Our DFT code | r2scan+rvv10 | 500 | Ba2Au4F16 | 15.618 | 9 | −77516.39334 | 3.7847 6.8951 | −0.004 | 0.0038 |
| Our DFT code | r2scan+rvv10 | 500 | Ba2Au4F16 | 15.618 | 20 | −77516.39327 | 3.7774 6.9020 | −0.004 | 0.0039 |
| Our DFT code | r2scan+rvv10 | 500 | Ba2Au4F16 | 15.618 | 8 | −77516.39333 | 3.7697 6.8987 | −0.004 | 0.0039 |
| Our DFT code | r2scan+rvv10 | 500 | Ba4Au8F32 | 16.391 | 4 | −155028.30272 | 3.9101 5.7262 | −0.135 | 4.2025 |
| Our DFT code | r2scan+rvv10 | 500 | Ba4Au8F32 | 16.391 | 4 | −155029.50591 | 3.5033 5.7598 | −0.747 | 5.0695 |
| Our DFT code | r2scan+rvv10 | 500 | Ba4Au8F32 | 16.391 | 4 | −155028.85697 | 3.6726 6.2007 | 1.967 | 5.7721 |
| Our DFT code | r2scan+rvv10 | 500 | Ba4Au8F32 | 16.391 | 4 | −155029.59888 | 3.6695 5.7862 | −0.560 | 3.9504 |
| Our DFT code | r2scan+rvv10 | 500 | Ba4Au8F32 | 16.391 | 4 | −155028.88864 | 3.5359 5.9516 | 2.298 | 5.4938 |
| Our DFT code | r2scan+rvv10 | 500 | Ba4Au8F32 | 16.391 | 4 | −155028.52513 | 3.6309 5.6562 | −0.721 | 4.7171 |
| Our DFT code | r2scan+rvv10 | 500 | Ba4Au8F32 | 16.391 | 4 | −155028.26438 | 3.7014 5.4674 | 0.200 | 5.5436 |
| Our DFT code | r2scan+rvv10 | 500 | Ba4Au8F32 | 16.391 | 4 | −155029.11115 | 3.5850 5.9259 | −1.084 | 4.5521 |
| Our DFT code | r2scan+rvv10 | 500 | Ba4Au8F32 | 16.391 | 4 | −155029.41505 | 3.6415 5.9790 | 0.585 | 4.2358 |
| Our DFT code | r2scan+rvv10 | 500 | Ba4Au8F32 | 16.391 | 4 | −155029.52989 | 3.4431 5.9733 | −0.380 | 5.3572 |
| Our DFT code | r2scan+rvv10 | 500 | Ba4Au8F32 | 16.391 | 4 | −155030.17152 | 3.4590 5.7666 | −0.456 | 2.9332 |
| Our DFT code | r2scan+rvv10 | 500 | Ba4Au8F32 | 16.391 | 4 | −155029.72795 | 3.4078 6.1476 | −0.676 | 4.1411 |
| Our DFT code | r2scan+rvv10 | 500 | Ba4Au8F32 | 16.391 | 4 | −155028.31232 | 3.6119 5.9407 | 0.028 | 3.8620 |
| Our DFT code | r2scan+rvv10 | 500 | Ba4Au8F32 | 16.391 | 4 | −155028.87784 | 3.4463 5.9703 | 0.739 | 4.0587 |
